# More states and competing phases in DFT: RbMg2Tl4HgI10

DFT here is VASP in r²SCAN+rVV10.

MgTlI3, as DFT relaxed it:
Pnma; a 10.098, b 4.308, c 16.146, α 90.0, β 90.0, γ 90.0
Mg 4c 0.164 0.250 0.054
Tl 4c 0.450 0.250 0.825
I 4c 0.718 0.750 0.787
I 4c 0.168 0.250 0.492
I 4c 0.522 0.250 0.605
Mg has 6 I at 2.82–2.97 Å; Tl has 8 I at 3.52–3.69 Å.

The relaxation of MgTlI3 on the coarser k-mesh, printed by the script:
step   energy/eV  volume/Å³  force/(eV/Å)  pressure/GPa  cycles
   1  -539.10302    723.553        0.0519        -0.526      14
   2  -539.13789    709.177        0.0474        -0.134       9
   3  -539.15183    702.393        0.0114        -0.007      10

VASP's OSZICAR for MgTlI3, on the final 6×3×2 k-mesh:
       N       E                     dE             d eps       ncg     rms          rms(c)
DAV:   1    -0.539174511469E+03   -0.53917E+03   -0.39089E+00  3672   0.108E+01    0.309E+00
DAV:   2    -0.539183371114E+03   -0.88596E-02   -0.40815E-01  5320   0.357E+00    0.281E+00
DAV:   3    -0.539173076257E+03    0.10295E-01   -0.42957E-02  4184   0.103E+00    0.930E-01
DAV:   4    -0.539174023207E+03   -0.94695E-03   -0.10052E-02  4896   0.276E-01    0.389E-01
DAV:   5    -0.539174040832E+03   -0.17625E-04   -0.36958E-04  4664   0.748E-02    0.324E-01
DAV:   6    -0.539173847456E+03    0.19338E-03   -0.14226E-04  4048   0.666E-02    0.215E-01
DAV:   7    -0.539173759264E+03    0.88192E-04   -0.50043E-04  3912   0.866E-02    0.105E-01
DAV:   8    -0.539173768918E+03   -0.96538E-05   -0.98772E-05  4464   0.288E-02    0.120E-01
DAV:   9    -0.539173769455E+03   -0.53702E-06   -0.20629E-06  2080   0.706E-03
   1 F= -.53917377E+03 E0= -.53917377E+03  d E =-.247809E-12

TlI, as DFT relaxed it:
Cmcm; a 4.595, b 12.893, c 5.203, α 90.0, β 90.0, γ 90.0
Tl 4c 0.000 0.606 0.750
I 4c 0.000 0.863 0.750
Tl has 7 I at 3.32–3.88 Å.

The relaxation of TlI on the coarser k-mesh, printed by the script:
step   energy/eV  volume/Å³  force/(eV/Å)  pressure/GPa  cycles
   1  -156.78877    161.655        0.0024        -0.774       9
   2  -156.80145    158.442        0.0068        -0.497      10
   3  -156.80784    153.333          0.01         0.069       9
   4  -156.80814    154.119        0.0043        -0.004      11

VASP's OSZICAR for TlI, on the final 5×5×4 k-mesh:
       N       E                     dE             d eps       ncg     rms          rms(c)
DAV:   1    -0.156805944456E+03   -0.15681E+03   -0.82442E-01  3172   0.950E+00    0.142E+00
DAV:   2    -0.156809493343E+03   -0.35489E-02   -0.83025E-02  3752   0.284E+00    0.122E+00
DAV:   3    -0.156809557456E+03   -0.64113E-04   -0.64058E-03  3840   0.884E-01    0.460E-01
DAV:   4    -0.156809729487E+03   -0.17203E-03   -0.46638E-04  3168   0.139E-01    0.770E-02
DAV:   5    -0.156809736473E+03   -0.69864E-05   -0.73270E-05  3896   0.110E-01    0.304E-02
DAV:   6    -0.156809739927E+03   -0.34543E-05   -0.37166E-06  2520   0.130E-02    0.137E-02
DAV:   7    -0.156809741565E+03   -0.16375E-05   -0.48381E-07  1596   0.104E-02    0.151E-03
DAV:   8    -0.156809742035E+03   -0.47069E-06   -0.24931E-07  1572   0.618E-03
   1 F= -.15680974E+03 E0= -.15680974E+03  d E =-.638575E-60

HgI, as DFT relaxed it:
I4/mmm; a 4.914, b 4.914, c 11.751, α 90.0, β 90.0, γ 90.0
Hg 4e 0.000 0.000 0.889
I 4e 0.000 0.000 0.654
Hg has 1 I at 2.76 Å.

The relaxation of HgI on the coarser k-mesh, printed by the script:
step   energy/eV  volume/Å³  force/(eV/Å)  pressure/GPa  cycles
   1  -147.19809    152.189        0.0715        -0.745      11
   2  -147.21273    149.161         0.073        -0.554      10
   3  -147.22789    139.365        0.0284         0.337      10
   4  -147.23032    142.359        0.0017        -0.024      11
   5  -147.23044    141.885         0.003         0.015      15

VASP's OSZICAR for HgI, on the final 5×5×4 k-mesh:
       N       E                     dE             d eps       ncg     rms          rms(c)
DAV:   1    -0.147249144317E+03   -0.14725E+03   -0.10310E+00  2880   0.104E+01    0.206E+00
DAV:   2    -0.147237350093E+03    0.11794E-01   -0.79370E-02  4184   0.239E+00    0.129E+00
DAV:   3    -0.147235450400E+03    0.18997E-02   -0.26031E-02  3440   0.113E+00    0.529E-01
DAV:   4    -0.147235606914E+03   -0.15651E-03   -0.28422E-03  3480   0.362E-01    0.491E-01
DAV:   5    -0.147235645000E+03   -0.38086E-04   -0.28198E-04  3328   0.125E-01    0.184E-01
DAV:   6    -0.147235489930E+03    0.15507E-03   -0.46350E-04  3552   0.182E-01    0.303E-02
DAV:   7    -0.147235498491E+03   -0.85611E-05   -0.57992E-05  3232   0.463E-02    0.294E-02
DAV:   8    -0.147235500287E+03   -0.17954E-05   -0.23794E-06  2576   0.145E-02    0.137E-02
DAV:   9    -0.147235501440E+03   -0.11539E-05   -0.12296E-06  2296   0.107E-02
   1 F= -.14723550E+03 E0= -.14723550E+03  d E =-.146505E-17

Rb4MgI6, as DFT relaxed it:
R-3c; a 13.821, b 13.821, c 17.256, α 90.0, β 90.0, γ 120.0
Rb 18e 0.621 0.000 0.250
Rb 6a 0.333 0.667 0.917
Mg 6b 0.000 0.000 0.000
I 36f 0.698 0.523 0.234
Rb has 6 or 8 I at 3.56–3.87 Å; Mg has 6 I at 2.97 Å.

The relaxation of Rb4MgI6 on the coarser k-mesh, printed by the script:
step   energy/eV  volume/Å³  force/(eV/Å)  pressure/GPa  cycles
   1  -461.86555    986.705        0.0267        -0.409      10
   2  -461.90322    967.101        0.0265        -0.175      11
   3  -461.91604    951.528        0.0076         0.019      14

VASP's OSZICAR for Rb4MgI6, on the final 3×3×3 k-mesh:
       N       E                     dE             d eps       ncg     rms          rms(c)
DAV:   1    -0.461921734720E+03   -0.46192E+03   -0.46322E+00  1416   0.689E+00    0.287E+01
DAV:   2    -0.461913648668E+03    0.80861E-02   -0.38531E-01  2360   0.160E+00    0.133E+01
DAV:   3    -0.461915628421E+03   -0.19798E-02   -0.14542E-02  1848   0.286E-01    0.844E+00
DAV:   4    -0.461917310047E+03   -0.16816E-02   -0.14280E-02  1664   0.415E-01    0.255E+00
DAV:   5    -0.461917241477E+03    0.68570E-04   -0.99351E-04  1664   0.774E-02    0.829E-01
DAV:   6    -0.461917244992E+03   -0.35155E-05   -0.18139E-04  1976   0.361E-02    0.111E-01
DAV:   7    -0.461917250840E+03   -0.58472E-05   -0.14177E-05  1192   0.986E-03
   1 F= -.46191725E+03 E0= -.46191725E+03  d E =-.368327E-14

Tl3Hg2I7, as DFT relaxed it:
Pbam; a 13.908, b 14.698, c 4.520, α 90.0, β 90.0, γ 90.0
Tl 2c 0.000 0.500 0.000
Tl 4g 0.609 0.364 0.000
Hg 4h 0.246 0.886 0.500
I 4g 0.343 0.302 0.000
I 2b 0.500 0.500 0.500
I 4h 0.702 0.933 0.500
I 4h 0.941 0.685 0.500
Tl has 7 or 8 I at 3.37–3.81 Å; Hg has 4 I at 2.77–2.90 Å.

The relaxation of Tl3Hg2I7 on the coarser k-mesh, printed by the script:
step   energy/eV  volume/Å³  force/(eV/Å)  pressure/GPa  cycles
   1  -863.90546    973.004         0.077        -0.709       9
   2  -863.97553    953.664        0.0531        -0.478      13
   3  -864.03682    927.945        0.0714        -0.133      17
   4  -864.05504    923.102        0.0201          0.01      15
   5  -864.05744    924.061        0.0196        -0.035      13

VASP's OSZICAR for Tl3Hg2I7, on the final 5×2×2 k-mesh:
       N       E                     dE             d eps       ncg     rms          rms(c)
DAV:   1    -0.864092475703E+03   -0.86409E+03   -0.49200E+00  4788   0.130E+01    0.374E+00
DAV:   2    -0.864099059974E+03   -0.65843E-02   -0.56604E-01  6152   0.427E+00    0.269E+00
DAV:   3    -0.864094373614E+03    0.46864E-02   -0.54976E-02  6024   0.110E+00    0.155E+00
DAV:   4    -0.864095441654E+03   -0.10680E-02   -0.14211E-02  6040   0.497E-01    0.276E-01
DAV:   5    -0.864095342337E+03    0.99317E-04   -0.15161E-03  6208   0.173E-01    0.210E-01
DAV:   6    -0.864095300451E+03    0.41886E-04   -0.37514E-04  5248   0.690E-02    0.991E-02
DAV:   7    -0.864095320281E+03   -0.19830E-04   -0.47334E-05  4360   0.314E-02    0.457E-02
DAV:   8    -0.864095321700E+03   -0.14187E-05   -0.44398E-06  2720   0.127E-02
   1 F= -.86409532E+03 E0= -.86409532E+03  d E =-.561228-101

Rb2HgI4, as DFT relaxed it:
P21; a 8.064, b 8.382, c 9.802, α 90.0, β 108.1, γ 90.0
Rb 2a 0.755 0.297 0.938
Rb 2a 0.226 0.790 0.557
Hg 2a 0.223 0.248 0.304
I 2a 0.043 0.509 0.767
I 2a 0.414 0.222 0.110
I 2a 0.585 0.709 0.406
I 2a 0.981 0.028 0.749
Rb has 7 I at 3.68–3.80 Å; Hg has 4 I at 2.80–2.86 Å.

The relaxation of Rb2HgI4 on the coarser k-mesh, printed by the script:
step   energy/eV  volume/Å³  force/(eV/Å)  pressure/GPa  cycles
   1  -371.43581    660.882        0.0331        -0.401      10
   2  -371.46423    647.752        0.0334        -0.242      12
   3   -371.4936    631.114        0.0205        -0.021      13
   4  -371.49954     628.84        0.0155         0.024      13
   5  -371.50093    629.802         0.017         0.007      12

VASP's OSZICAR for Rb2HgI4, on the final 3×3×3 k-mesh:
       N       E                     dE             d eps       ncg     rms          rms(c)
DAV:   1    -0.371560870383E+03   -0.37156E+03   -0.36973E+00  2264   0.118E+01    0.432E+00
DAV:   2    -0.371523909452E+03    0.36961E-01   -0.45898E-01  2992   0.451E+00    0.909E+00
DAV:   3    -0.371524552414E+03   -0.64296E-03   -0.36755E-02  2992   0.777E-01    0.543E+00
DAV:   4    -0.371524160163E+03    0.39225E-03   -0.16211E-02  3312   0.585E-01    0.202E+00
DAV:   5    -0.371525521146E+03   -0.13610E-02   -0.10075E-02  2912   0.732E-01    0.296E+00
DAV:   6    -0.371525300556E+03    0.22059E-03   -0.17509E-03  2640   0.315E-01    0.222E+00
DAV:   7    -0.371525268773E+03    0.31783E-04   -0.22489E-04  2568   0.600E-02    0.133E+00
DAV:   8    -0.371525258556E+03    0.10217E-04   -0.14009E-04  2384   0.280E-02    0.410E-01
DAV:   9    -0.371525254324E+03    0.42320E-05   -0.49668E-06  1384   0.188E-02    0.300E-01
DAV:  10    -0.371525252178E+03    0.21456E-05   -0.49325E-05  2384   0.360E-02    0.152E-01
DAV:  11    -0.371525252113E+03    0.65218E-07   -0.54878E-06  1208   0.114E-02
   1 F= -.37152525E+03 E0= -.37152525E+03  d E =-.118524E-14
